# HSE06 under pressure for S28: Np5Ge4F28

Its self-consistent runs, the preliminary ones and those for corrections included. Energies and band edges depend on the program, functional, cutoff and k-points. A gap that is reported also takes in k-points off these meshes. Identical rows are listed once. Any trial strains, which set the cells' shapes, are among them. 4 more runs aren't shown, and the results use them. This build of our DFT code has its own zero of energy, so its totals and levels can't be compared with an earlier build's, and its gaps can differ too
| Program | Functional | Cutoff (eV) | Cell | Å³/atom | k-points | Energy (eV) | Band edges on its mesh (eV) | Pressure (GPa) | Largest force (eV/Å) |
| --- | --- | --- | --- | --- | --- | --- | --- | --- | --- |
| Our DFT code | r2scan+rvv10 (spin) | 500 | Np5Ge4F28 | 15.022 | 38 | −238.21903 | −5.0255 −4.0200 | 0.040 | 0.0018 |
| Our DFT code | r2scan+rvv10 (spin) | 500 | Np5Ge4F28 | 15.173 | 38 | −238.20528 | −5.0536 −4.0448 | −0.260 | 0.0015 |
| Our DFT code | r2scan+rvv10 (spin) | 500 | Np5Ge4F28 | 15.173 | 38 | −238.20861 | −5.0424 −4.0492 | −0.224 | 0.0016 |
| Our DFT code | r2scan+rvv10 (spin) | 500 | Np5Ge4F28 | 15.173 | 38 | −238.21175 | −5.0334 −4.0546 | −0.140 | 0.0010 |
| Our DFT code | r2scan+rvv10 (spin) | 500 | Np5Ge4F28 | 15.022 | 38 | −238.21273 | −5.0288 −4.0148 | 0.049 | 0.0010 |
| Our DFT code | r2scan+rvv10 (spin) | 500 | Np5Ge4F28 | 15.022 | 38 | −238.21180 | −5.0365 −4.0291 | 0.022 | 0.0016 |
| Our DFT code | r2scan+rvv10 (spin) | 500 | Np5Ge4F28 | 15.022 | 38 | −238.21397 | −5.0208 −4.0126 | 0.081 | 0.0010 |
| Our DFT code | r2scan+rvv10 (spin) | 500 | Np5Ge4F28 | 15.325 | 38 | −238.20627 | −5.0500 −4.0763 | −0.384 | 0.0016 |
| Our DFT code | r2scan+rvv10 (spin) | 500 | Np5Ge4F28 | 15.325 | 38 | −238.20629 | −5.0502 −4.0766 | −0.386 | 0.0015 |
| Our DFT code | hse06 (spin) | 500 | Np5Ge4F28 | 15.022 | 6 | −308.98567 | −5.9311 −3.1271 |  |  |
| Our DFT code | pbe (U, spin) | 500 | Np5Ge4F28 | 15.022 | 6 | −228.20771 | −5.1734 −2.9780 | 5.658 | 0.5949 |
| Our DFT code | pbe (U, spin) | 420 | Np5Ge4F28 | 15.022 | 6 | −228.22823 | −5.1736 −2.9782 |  |  |
| Our DFT code | hse06 (U for its start only, spin) | 500 | Np5Ge4F28 | 15.022 | 6 | −308.98567 | −5.9312 −3.1271 |  |  |
| Our DFT code | r2scan+rvv10 (spin) | 500 | Np5Ge4F28 | 15.022 | 38 | −238.21903 | −5.0255 −4.0200 |  |  |
| Our DFT code | r2scan+rvv10 (spin) | 500 | Np5Ge4F28 | 15.325 | 38 | −238.20629 | −5.0502 −4.0766 |  |  |
| Our DFT code | hse06 (spin) | 500 | Np5Ge4F28 | 15.022 | 6 | −308.98536 | −5.8940 −3.1438 |  |  |
| Our DFT code | hse06 (spin) | 500 | Np5Ge4F28 | 15.325 | 6 | −309.12337 | −5.9906 −3.2053 |  |  |
